# Optical properties: KLuBr4, polymorph S6

The nominal charges in KLuBr4 are K +1, Lu +3 and Br -1.

Optical properties of KLuBr4 in polymorph S6
Structure: S6 (P21/c), 24 atoms
Method: independent electrons in r²SCAN+rVV10, shifted by 0.78 eV to HSE06's gap
Left out: excitons, local fields (not in the ±; a field response has them), transitions that need a phonon, spin–orbit coupling in the spectrum, bands over 25 eV up


VASP, static dielectric tensor before the shift
     E(ev)        X           Y           Z          XY          YZ          ZX
    0.000000    3.340596    3.349943    3.338930    0.000000    0.000000    0.048250

VASP, HSE06's levels at the band edges (eV)
 k-point     3 :       0.0000    0.5000    0.0000
  band No.  band energies     occupation
    123      -1.4228      2.00000
    124      -1.4228      2.00000
    125       4.4450      0.00000
    126       4.4450      0.00000
 k-point     2 :       0.5000    0.0000    0.0000
  band No.  band energies     occupation
    123      -1.4854      2.00000
    124      -1.4662      2.00000
    125       3.9878      0.00000
    126       4.1168      0.00000

Direct transitions in r²SCAN+rVV10, with oscillator strengths f along x, y, z
lowest: 4.668 eV at (0.5, 0, 0), (Br p 97%) → (Lu d 78%), f = 0.0000, 0.0000, 0.0000
lowest with f ≥ 0.05: 4.807 eV at (0.5, 0, 0), (Br p 97%) → (Lu d 78% and Br p 11%), f = 0.0000, 0.0879, 0.0000

First and highest prominent peaks of the mean ε₂ below 15 eV
6.64 eV: 4.69, Br p → Lu d 72% and Br p → Br p 9%
9.44 eV: 5.06, Br p → Lu d 32% and Br p → Br p 12%

Highest prominent peak of the loss function below 25 eV
24.1 eV: 1.87
the last 2 eV aren't reliable (no local fields, and the bands are running out); highest peak before them, 18.4 eV: 1.28

Colour of daylight after 10 µm (CIELAB)
after the shift: L* 100, a* 0, b* 0
with no shift: L* 100, a* 0, b* 0

Values (± is the change between k-meshes, and at least the last digit)
Gap in r²SCAN+rVV10 (eV): 4.63
Gap in HSE06 (eV): 5.41 ± 0.01
Least direct gap after the shift (eV): 5.45 ± 0.01
Gap in HSE06 with r²SCAN's spin–orbit change (eV): 5.31 ± 0.01
Mean electronic permittivity after the shift: 3.15 ± 0.01
Most that the missing bands could add to it, by the sum rule: 0.19
Mean permittivity with no shift: 3.34
Mean index at 589 nm: 1.810 ± 0.004
Birefringence at 589 nm without local fields: 0.027 ± 0.001
Abbe number: 32 ± 1
Energy at which absorption first reaches 1 per µm (eV): 5.59 ± 0.01
Absorption 0.5 eV above the least direct gap (1/µm): 17.3 ± 3.3
Exciton's radius in the hydrogen model (Å): 1.6 (under the model's least radius, 8; binding: no value)



Wall time and hardware
Rough PBE steps, only to start the orbitals (for the spectrum), in VASP at 600 eV, 24 atoms of S6 (P21/c), 14 k-points, 150 bands: 70 s on 60 CPU cores (Intel(R) Xeon(R) Processor)
r²SCAN+rVV10, self-consistent (for the spectrum), in VASP at 600 eV, 24 atoms of S6 (P21/c), 14 k-points, 150 bands: 133 s on 60 CPU cores (Intel(R) Xeon(R) Processor)
r²SCAN+rVV10, dielectric function at the held density (for the spectrum), in VASP at 600 eV, 24 atoms of S6 (P21/c), 7 k-points, 360 bands: 92 s on 60 CPU cores (Intel(R) Xeon(R) Processor)
r²SCAN+rVV10, dielectric function at the held density (for the spectrum), in VASP at 600 eV, 24 atoms of S6 (P21/c), 22 k-points, 360 bands: 369 s on 60 CPU cores (Intel(R) Xeon(R) Processor)
r²SCAN+rVV10, dipoles at single k-points at the held density (for the spectrum), in VASP at 600 eV, 24 atoms of S6 (P21/c), 4 k-points, 180 bands: 89 s on 60 CPU cores (Intel(R) Xeon(R) Processor)
Rough PBE steps, only to start the orbitals (for HSE06's gap), in VASP at 500 eV, 24 atoms of S6 (P21/c), 4 k-points, 150 bands: 14 s on 60 CPU cores (AMD EPYC)
r²SCAN, self-consistent (for HSE06's gap), in VASP at 500 eV, 24 atoms of S6 (P21/c), 4 k-points, 150 bands: 22 s on 60 CPU cores (AMD EPYC)
r²SCAN, continued with the band edges' points (for HSE06's gap), in VASP at 500 eV, 24 atoms of S6 (P21/c), 4 k-points, 150 bands: 22 s on 60 CPU cores (AMD EPYC)
HSE06, self-consistent from converged r²SCAN orbitals (for HSE06's gap), in VASP at 500 eV, 24 atoms of S6 (P21/c), 4 k-points, 150 bands: 92 s on 60 CPU cores (AMD EPYC)
Rough PBE steps, only to start the orbitals (for the error bar of HSE06's gap), in VASP at 500 eV, 24 atoms of S6 (P21/c), 2 k-points, 150 bands: 18 s on 60 CPU cores (Intel(R) Xeon(R) Processor)
r²SCAN, self-consistent (for the error bar of HSE06's gap), in VASP at 500 eV, 24 atoms of S6 (P21/c), 2 k-points, 150 bands: 28 s on 60 CPU cores (Intel(R) Xeon(R) Processor)
r²SCAN, continued with the band edges' points (for the error bar of HSE06's gap), in VASP at 500 eV, 24 atoms of S6 (P21/c), 3 k-points, 150 bands: 46 s on 60 CPU cores (Intel(R) Xeon(R) Processor)
HSE06, self-consistent from converged r²SCAN orbitals (for the error bar of HSE06's gap), in VASP at 500 eV, 24 atoms of S6 (P21/c), 3 k-points, 160 bands: 104 s on 60 CPU cores (Intel(R) Xeon(R) Processor)
Rough PBE steps, only to start the orbitals (for the spin–orbit change), in VASP at 500 eV, 24 atoms of S6 (P21/c), 4 k-points, 150 bands: 23 s on 60 CPU cores (Intel(R) Xeon(R) Processor)
r²SCAN, self-consistent (for the spin–orbit change), in VASP at 500 eV, 24 atoms of S6 (P21/c), 4 k-points, 150 bands: 41 s on 60 CPU cores (Intel(R) Xeon(R) Processor)
r²SCAN, continued with the band edges' points (for the spin–orbit change), in VASP at 500 eV, 24 atoms of S6 (P21/c), 4 k-points, 150 bands: 51 s on 60 CPU cores (Intel(R) Xeon(R) Processor)
Rough PBE steps, only to start the orbitals of spinors (for the spin–orbit change), in VASP at 500 eV, 24 atoms of S6 (P21/c), 4 k-points, 295 bands: 97 s on 60 CPU cores (Intel(R) Xeon(R) Processor)
r²SCAN with spin–orbit coupling, self-consistent (for the spin–orbit change), in VASP at 500 eV, 24 atoms of S6 (P21/c), 4 k-points, 295 bands: 211 s on 60 CPU cores (Intel(R) Xeon(R) Processor)
r²SCAN with spin–orbit coupling, continued with the band edges' points (for the spin–orbit change), in VASP at 500 eV, 24 atoms of S6 (P21/c), 4 k-points, 300 bands: 206 s on 60 CPU cores (Intel(R) Xeon(R) Processor)

Further known sources of error: the limited number of empty bands.
